# Thermal conductivity of the lattice: Co3Mo5F26, polymorph S52

The DFT runs are in VASP (r²SCAN+rVV10).

The nominal charges in Co3Mo5F26 are Co +2, Mo +4 and F -1.

Thermal conductivity of the lattice of polymorph S52, from three-phonon and isotope scattering in the learned potential (phono3py, relaxation times, with the terms between branches)
| T (K) | Mean over directions (W/(m K)) | Share from coherence between branches |
| --- | --- | --- |
| 100 | 1.26 | 24% |
| 200 | 1.10 | 54% |
| 300 | 1.09 | 67% |
| 600 | 1.04 | 81% |
| 900 | 0.998 | 87% |

At 300 K, in W/(m K)
| Mean | Error bar | Along a | Along b | Along c | Mean with 30 nm grains |
| --- | --- | --- | --- | --- | --- |
| 1.09 | ±0.12 | 0.983 | 1.15 | 1.12 | 1.04 |

Sources of the error bar of S52, added in quadrature
| Source | Arithmetic | Change (W/(m K)) |
| --- | --- | --- |
| Mesh, carried on to an endless one | (1.085 − 1.050)/(∛(160/72) − 1) | 0.115 |
| Range of the constants | 1.043 − 1.050 | −0.007 |
| The potential against DFT, in the particle part | 0.363 × (0.97²/0.97^3.5 − 1) | 0.017 |
| The potential against DFT, in the coherence | 0.722 × (1/√0.97 − 1) | 0.011 |

Diffusivity κ/C and effusivity √(κC) of S52, from the mean conductivity and the harmonic heat capacity
| T (K) | κ (W/(m K)) | C (MJ/(m³ K)) | Diffusivity (mm²/s) | Effusivity (W √s/(m² K)) |
| --- | --- | --- | --- | --- |
| 100 | 1.26 | 1.25 | 1.00 | 1260 |
| 300 | 1.09 | 2.61 | 0.415 | 1680 |
| 600 | 1.04 | 3.02 | 0.344 | 1770 |

The modes of S52 at 300 K, with medians weighted by the heat carried as particles
| Median frequency (THz) | Speed (km/s) | Lifetime (ps) | Mean free path (nm) |
| --- | --- | --- | --- |
| 2.0 | 1.58 | 0.86 | 1.2 |

Anharmonicity of S52
| T (K) | Width ÷ frequency, capped at 100%, mean by heat capacity | Heat capacity in overdamped modes | Anharmonic share of the rms force |
| --- | --- | --- | --- |
| 100 | 2.7% | 0.0% | 21% |
| 300 | 6.7% | 0.0% | 30% |
| 600 | 12.4% | 0.7% | 42% |

The potential's forces over r²SCAN+rVV10's (with 5 of the cell's spins up and 3 down, and U = 2.50 eV on Co and 1.30 eV on Mo, from the calculation of U), in a shaken cell of S52
| Part | Ratio | Rms miss |
| --- | --- | --- |
| Harmonic | 0.97 | 6% |
| Anharmonic | 0.97 | 6% |

Limits and warnings
The bar is the mean's alone, and covers the mesh and the range of the third-order constants, and the potential's difference from DFT. It doesn't cover the harmonic supercell's size, four-phonon scattering, the shift of frequencies with temperature or defects, which may matter more.
The potential has no spins, so magnetic order, its heat capacity and its coupling to the lattice are left out.
In S52 42% of the rms force at 600 K isn't harmonic, so its values at that temperature and above are rough.
For Co in S52 40% of the rms force isn't harmonic at 300 K, so that element's motion is rough from there.
No separate long-range electric term is added to the phonons, so the splitting of longitudinal from transverse optical modes is missing at Γ and rough near it.
The values are for a perfect crystal, and assume that the phase survives at each temperature.

Wall time and hardware
The test of anharmonicity, the third-order constants and phono3py's three runs, in the learned potential, for S52 (34 atoms in the cell): 624 s on one H100 and 20 CPU cores, both shared with up to five other calculations.
Three self-consistent points with forces in r²SCAN+rVV10 (VASP, without symmetry), for S52 (34 atoms in the cell): 67 min on 60 CPU cores.


